# A search for the first reaction for F1-1: BaTi12Zn4

Its self-consistent runs, the preliminary ones and those for corrections included. Energies and band edges depend on the cutoff and k-points, and different programs and functionals share no zero
| Program | Functional | Cutoff (eV) | Cell | Å³/atom | k-points | Energy (eV) | Pressure (GPa) | Largest force (eV/Å) |
| --- | --- | --- | --- | --- | --- | --- | --- | --- |
| VASP | r2scan+rvv10 (spin) | 500 | Ti2Zn1 | 16.122 | 18 | −38.84928 |  | 0.0972 |
| VASP | r2scan+rvv10 | 600 | Ti2Zn1 | 15.917 | 20 | −38.84591 | 0.149 | 0.0094 |
| VASP | r2scan+rvv10 (spin) | 500 | Ti2Zn1 | 15.917 | 60 | −38.82190 |  | 0.0033 |
| VASP | r2scan+rvv10 | 500 | Ti2Zn1 | 15.917 | 60 | −38.82190 |  | 0.0013 |
| VASP | r2scan+rvv10 | 600 | Ti2Zn1 | 15.917 | 212 | −38.84881 | 0.264 | 0.0120 |
| VASP | r2scan+rvv10 | 600 | O1H2 | 650.000 | 1 | −15.06425 | −0.002 | 0.0013 |
| VASP | r2scan+rvv10 | 600 | O1H2 | 650.000 | 1 | −15.06427 | −0.002 | 0.0012 |
| VASP | r2scan+rvv10 (spin) | 500 | H24O12 | 7.553 | 6 | −189.25167 |  | 0.1471 |
| VASP | r2scan+rvv10 | 600 | H24O12 | 7.623 | 6 | −189.36404 | 0.038 | 0.0118 |
| VASP | r2scan+rvv10 | 600 | H24O12 | 7.623 | 16 | −189.36405 | −0.232 | 0.0119 |
| VASP | r2scan+rvv10 (spin) | 500 | H24O12 | 7.799 | 6 | −189.14530 |  | 0.1302 |
| VASP | r2scan+rvv10 | 600 | H24O12 | 7.701 | 6 | −189.29032 | 0.011 | 0.0062 |
| VASP | r2scan+rvv10 | 600 | H24O12 | 7.701 | 18 | −189.29003 | −0.193 | 0.0065 |
| VASP | r2scan+rvv10 (spin) | 500 | H8O4 | 6.227 | 12 | −63.04217 |  | 0.1829 |
| VASP | r2scan+rvv10 | 600 | H8O4 | 6.065 | 12 | −63.09342 | 0.128 | 0.0228 |
| VASP | r2scan+rvv10 | 600 | H8O4 | 6.065 | 40 | −63.09315 | −0.150 | 0.0230 |
| VASP | r2scan+rvv10 (spin) | 500 | Ba4H8 | 18.667 | 10 | −144.56058 |  | 0.0388 |
| VASP | r2scan+rvv10 | 600 | Ba4H8 | 18.203 | 8 | −144.61249 | −0.003 | 0.0055 |
| VASP | r2scan+rvv10 | 600 | Ba4H8 | 18.203 | 24 | −144.61403 | −0.074 | 0.0060 |
| VASP | r2scan+rvv10 (spin) | 500 | Ti12O2 | 15.408 | 8 | −202.89398 |  | 0.0572 |
| VASP | r2scan+rvv10 | 600 | Ti12O2 | 15.106 | 9 | −203.05558 | 0.046 | 0.0176 |
| VASP | r2scan+rvv10 (spin) | 500 | Ti12O2 | 15.106 | 24 | −202.91547 |  | 0.0295 |
| VASP | r2scan+rvv10 | 500 | Ti12O2 | 15.106 | 24 | −202.91547 |  | 0.0288 |
| VASP | r2scan+rvv10 | 600 | Ti12O2 | 15.106 | 40 | −203.07748 | −0.019 | 0.0297 |
| VASP | r2scan+rvv10 (spin) | 500 | Ti1Zn1 | 15.197 | 24 | −23.91409 |  | 0.0000 |
| VASP | r2scan+rvv10 (spin) | 600 | Ti1Zn1 | 15.194 | 72 | −23.93145 | 0.015 | 0.0000 |
| VASP | r2scan+rvv10 | 500 | Ti1Zn1 | 15.194 | 135 | −23.81406 |  | 0.0000 |
| VASP | r2scan+rvv10 (spin) | 500 | Ti1Zn1 | 15.194 | 135 | −23.91154 |  | 0.0000 |
| VASP | r2scan+rvv10 (spin) | 500 | Ti2Zn2 | 15.194 | 75 | −47.62837 |  | 0.0000 |
| VASP | r2scan+rvv10 (spin) | 500 | Ti2Zn2 | 15.194 | 84 | −47.83439 |  | 0.0000 |
| VASP | r2scan+rvv10 (spin) | 500 | Ti1Zn1 | 15.194 | 147 | −23.91031 |  | 0.0000 |
| VASP | r2scan+rvv10 (spin) | 500 | Ti2Zn2 | 15.194 | 84 | −47.63711 |  | 0.0000 |
| VASP | r2scan+rvv10 (spin) | 500 | Ti1Zn1 | 15.194 | 165 | −23.91220 |  | 0.0000 |
| VASP | r2scan+rvv10 (spin) | 500 | Ti2Zn2 | 15.194 | 135 | −47.74658 |  | 0.0000 |
| VASP | r2scan+rvv10 (spin) | 500 | Ti2Zn2 | 15.194 | 128 | −47.75495 |  | 0.0000 |
| VASP | r2scan+rvv10 (spin) | 500 | Ti1Zn1 | 15.194 | 144 | −23.91177 |  | 0.0000 |
| VASP | r2scan+rvv10 (spin) | 500 | Ti4Zn4 | 15.194 | 56 | −95.65658 |  | 0.0119 |
| VASP | r2scan+rvv10 (spin) | 500 | Ti1Zn1 | 15.194 | 164 | −23.91106 |  | 0.0000 |
| VASP | r2scan+rvv10 (spin) | 600 | Ti2Zn2 | 15.194 | 180 | −47.87073 | 0.230 | 0.0000 |
| VASP | r2scan+rvv10 (spin) | 500 | Ti3O1 | 13.349 | 24 | −56.70770 |  | 0.0435 |
| VASP | r2scan+rvv10 (spin) | 600 | Ti3O1 | 13.280 | 33 | −56.73053 | 0.049 | 0.0224 |
| VASP | r2scan+rvv10 | 500 | Ti3O1 | 13.280 | 85 | −56.72059 |  | 0.1740 |
| VASP | r2scan+rvv10 (spin) | 500 | Ti3O1 | 13.280 | 85 | −56.72059 |  | 0.1728 |
| VASP | r2scan+rvv10 (spin) | 500 | Ti3O1 | 13.280 | 85 | −56.72059 |  | 0.1735 |
| VASP | r2scan+rvv10 (spin) | 600 | Ti3O1 | 13.280 | 354 | −56.75782 | −0.103 | 0.1322 |
| VASP | r2scan+rvv10 (spin) | 600 | Ti3O1 | 13.280 | 354 | −56.75782 | −0.093 | 0.1318 |
| VASP | r2scan+rvv10 (spin) | 500 | Ti6Zn2 | 15.956 | 8 | −107.31849 |  | 0.0000 |
| VASP | r2scan+rvv10 (spin) | 600 | Ti6Zn2 | 15.783 | 8 | −107.41341 | 0.116 | 0.0000 |
| VASP | r2scan+rvv10 (spin) | 500 | Ti6Zn2 | 15.783 | 19 | −107.32897 |  | 0.0000 |
| VASP | r2scan+rvv10 | 500 | Ti6Zn2 | 15.783 | 19 | −107.31691 |  | 0.0000 |
| VASP | r2scan+rvv10 (spin) | 600 | Ti6Zn2 | 15.783 | 28 | −107.41185 | 0.395 | 0.0000 |
| VASP | r2scan+rvv10 (spin) | 500 | Ti3Zn2 | 15.755 | 15 | −62.71487 |  | 0.1836 |
| VASP | r2scan+rvv10 (spin) | 600 | Ti3Zn2 | 15.616 | 21 | −62.78329 | −0.012 | 0.0046 |
| VASP | r2scan+rvv10 | 500 | Ti3Zn2 | 15.616 | 40 | −62.64140 |  | 0.1014 |
| VASP | r2scan+rvv10 (spin) | 500 | Ti3Zn2 | 15.616 | 40 | −62.72401 |  | 0.0659 |
| VASP | r2scan+rvv10 (spin) | 500 | Ti6Zn4 | 15.616 | 51 | −125.27125 |  | 0.0868 |
| VASP | r2scan+rvv10 (spin) | 500 | Ti3Zn2 | 15.616 | 51 | −62.71750 |  | 0.0725 |
| VASP | r2scan+rvv10 (spin) | 500 | Ti6Zn4 | 15.616 | 28 | −125.44042 |  | 0.0472 |
| VASP | r2scan+rvv10 (spin) | 500 | Ti6Zn4 | 15.616 | 57 | −125.37012 |  | 0.0371 |
| VASP | r2scan+rvv10 (spin) | 500 | Ti3Zn2 | 15.616 | 52 | −62.71087 |  | 0.0216 |
| VASP | r2scan+rvv10 (spin) | 600 | Ti3Zn2 | 15.616 | 72 | −62.76637 | 0.011 | 0.0322 |
| VASP | r2scan+rvv10 (spin) | 500 | Ti5Zn3 | 15.926 | 10 | −101.57860 |  | 0.2264 |
| VASP | r2scan+rvv10 (spin) | 600 | Ti5Zn3 | 15.750 | 15 | −101.58483 | 0.192 | 0.0230 |
| VASP | r2scan+rvv10 | 500 | Ti5Zn3 | 15.750 | 40 | −101.49248 |  | 0.1242 |
| VASP | r2scan+rvv10 (spin) | 500 | Ti5Zn3 | 15.750 | 40 | −101.53055 |  | 0.0129 |
| VASP | r2scan+rvv10 (spin) | 500 | Ti10Zn6 | 15.750 | 24 | −202.98297 |  | 0.1208 |
| VASP | r2scan+rvv10 (spin) | 500 | Ti10Zn6 | 15.750 | 25 | −203.05549 |  | 0.0211 |
| VASP | r2scan+rvv10 (spin) | 500 | Ti10Zn6 | 15.750 | 33 | −203.02578 |  | 0.0699 |
| VASP | r2scan+rvv10 (spin) | 600 | Ti5Zn3 | 15.750 | 56 | −101.59831 | 0.238 | 0.0193 |
